# Thermal expansion and heat capacity: Co3Mo5F26, polymorph F2

The nominal charges in Co3Mo5F26 are Co +2, Mo +4 and F -1.

Thermal expansion and heat capacity of polymorph F2, from harmonic phonons in the learned potential
Polymorph F2's values are those of ordering F2-1 (P1, 34 atoms) alone. It stands for 100% of the weight at 300 K, which is its own and that of any other orderings that weren't calculated and are assigned to it. It is periodic, so disorder among the sites isn't included.
| At 300 K | Value | Error bar | The bar covers |
| --- | --- | --- | --- |
| Volume expansion, first order (10⁻⁶/K) | 47.1 | ±11.4 | supercell, mesh and strain; the two theories |
| Volume expansion, quasi-harmonic over volume (10⁻⁶/K) | 58.5 | ±11.4 | the two theories; the fit's range |
| Grüneisen parameter, αBV/Cv | 0.72 | ±0.18 | supercell, mesh and strain; the two theories |
| Cp (J/(K mol of atoms)) | 20.72 | ±0.15 | supercell, mesh and strain; the expansion's bar |
| Vibrational entropy (J/(K mol of atoms)) | 23.37 | ±0.01 | supercell, mesh and strain |
| Static bulk modulus (GPa) | 40.6 | ±0.1 | supercell, mesh and strain |
| Bulk modulus, quasi-harmonic over volume (GPa) | 34.1 | ±0.1 | the fit's range |
| Cp (J/(g K)) | 0.612 | ±0.004 | supercell, mesh and strain; the expansion's bar |
| Debye temperature of the hot limit, from the mean square frequency (K) | 650 | not calculated | nothing |

Linear expansion of F2 at 300 K, to first order (10⁻⁶/K)
| Run | Along a | Along b | Along c | Least principal value | Middle | Greatest |
| --- | --- | --- | --- | --- | --- | --- |
| Main | 14.3 | 13.3 | 17.1 | −0.1 | 12.6 | 34.7 |
| Repeated with other settings | 14.7 | 13.7 | 17.4 | −0.3 | 13.0 | 35.4 |

Against temperature
| T (K) | Volume expansion, first order (10⁻⁶/K) | Volume expansion, quasi-harmonic over volume (10⁻⁶/K) | Cp, first order (J/(g K)) | Bulk modulus, quasi-harmonic over volume (GPa) |
| --- | --- | --- | --- | --- |
| 100 | 22.9 | 26.4 | 0.288 | 37.8 |
| 200 | 40.3 | 47.3 | 0.506 | 36.1 |
| 300 | 47.1 | 58.5 | 0.612 | 34.1 |
| 400 | 50.2 | 66.8 | 0.667 | 31.9 |
| 600 | 52.7 | 83.6 | 0.719 | 27.3 |
| 900 | 53.9 | none | 0.753 | none |

Sources of the error bar on the first-order volume expansion of F2, added in quadrature
| Source | Arithmetic | Change (10⁻⁶/K) |
| --- | --- | --- |
| supercell, mesh and strain | 48.02 − 47.13 | 0.89 |
| the two theories | 58.53 − 47.13 | 11.40 |

Limits and warnings
No bar covers anharmonicity beyond the quasi-harmonic level or the functional's error.
The potential has no spins, so magnetic order, its heat capacity and its coupling to the lattice are left out.
For Co in F2 45% of the rms force isn't harmonic at 600 K, so that element's motion is rough from there.
No separate long-range electric term is added to the phonons, so the splitting of longitudinal from transverse optical modes is missing at Γ and rough near it.
Values above room temperature assume that the phase survives.

Wall time and hardware
The relaxation and the phonons at rest, under strain and at each volume, with their tests, in the learned potential, for F2 (34 atoms in the cell): 28 s on one H100 and 20 CPU cores, both shared with up to five other calculations.
